# Searches of neighbouring compositions: Cs6KTlZn6Au4Cl24

DFT here is VASP in r²SCAN+rVV10. “The potential” is a learned interatomic potential.

Cs4KTlZn4Au2Cl16, as DFT relaxed it:
P1; a 7.175, b 10.044, c 12.446, α 111.8, β 90.5, γ 90.2
Cs 0.516 0.317 0.077
Cs 0.040 0.183 0.320
Cs 0.038 0.654 0.175
Cs 0.532 0.778 0.916
K 0.065 0.753 0.532
Tl 0.555 0.055 0.621
Zn 0.548 0.904 0.291
Zn 0.988 0.055 0.960
Zn 0.023 0.483 0.785
Zn 0.530 0.541 0.457
Au 0.602 0.387 0.694
Au 0.153 0.139 0.726
Cl 0.491 0.741 0.614
Cl 0.024 0.895 0.044
Cl 0.045 0.268 0.621
Cl 0.548 0.068 0.207
Cl 0.749 0.435 0.871
Cl 0.802 0.930 0.410
Cl 0.800 0.510 0.366
Cl 0.743 0.039 0.844
Cl 0.018 0.283 0.082
Cl 0.487 0.338 0.511
Cl 0.549 0.682 0.154
Cl 0.954 0.661 0.731
Cl 0.292 0.931 0.405
Cl 0.255 0.485 0.903
Cl 0.249 0.013 0.836
Cl 0.282 0.501 0.338
Cs has 9 or 10 Cl at 3.39–4.00 Å; K has 6 Cl at 3.06–3.31 Å; Tl has 6 Cl at 3.04–3.62 Å; Zn has 4 Cl at 2.19–2.40 Å; Au has 2 Cl at 2.28–2.31 Å.

The relaxation of Cs4KTlZn4Au2Cl16 on the coarser k-mesh, printed by the script:
step   energy/eV  volume/Å³  force/(eV/Å)  pressure/GPa  cycles
   1  -435.03973    832.453        0.1652         0.114      13
   2    -435.023    849.208         0.169        -0.227      13
   3  -435.05892     832.47        0.0114         0.052      12

VASP's OSZICAR for Cs4KTlZn4Au2Cl16, on the final 3×3×2 k-mesh:
       N       E                     dE             d eps       ncg     rms          rms(c)
DAV:   1    -0.435218615666E+03   -0.43522E+03   -0.82041E+00  5685   0.302E+01    0.905E+00
DAV:   2    -0.435117493449E+03    0.10112E+00   -0.16488E+00  5955   0.253E+01    0.539E+00
DAV:   3    -0.435078393460E+03    0.39100E-01   -0.26700E-01  5805   0.470E+00    0.133E+00
DAV:   4    -0.435082473377E+03   -0.40799E-02   -0.10735E-01  6120   0.264E+00    0.527E-01
DAV:   5    -0.435079846351E+03    0.26270E-02   -0.11638E-02  5850   0.858E-01    0.301E-01
DAV:   6    -0.435078523157E+03    0.13232E-02   -0.49325E-03  5610   0.380E-01    0.118E-01
DAV:   7    -0.435078233288E+03    0.28987E-03   -0.72550E-04  5880   0.454E-01    0.851E-02
DAV:   8    -0.435077991651E+03    0.24164E-03   -0.31606E-04  5715   0.284E-01    0.419E-02
DAV:   9    -0.435077990081E+03    0.15696E-05   -0.64916E-04  5925   0.133E-01    0.277E-02
DAV:  10    -0.435077993329E+03   -0.32480E-05   -0.87173E-05  4695   0.722E-02    0.206E-02
DAV:  11    -0.435077988415E+03    0.49141E-05   -0.10724E-05  3180   0.343E-02
   1 F= -.43507799E+03 E0= -.43507799E+03  d E =-.284146E-21

Cs3KTlZn3Au2Cl13, as DFT relaxed it:
P1; a 9.188, b 12.974, c 13.078, α 95.2, β 110.3, γ 106.2
Cs 0.129 0.313 0.615
Cs 0.855 0.957 0.633
Cs 0.902 0.584 0.852
Cs 0.977 0.840 0.250
Cs 0.515 0.221 0.113
Cs 0.479 0.622 0.359
K 0.318 0.798 0.640
K 0.606 0.222 0.806
Tl 0.397 0.860 0.119
Tl 0.067 0.186 0.256
Zn 0.048 0.287 0.984
Zn 0.812 0.973 0.957
Zn 0.457 0.523 0.999
Zn 0.601 0.340 0.525
Zn 0.388 0.043 0.435
Zn 0.942 0.563 0.455
Au 0.471 0.621 0.755
Au 0.257 0.980 0.838
Au 0.947 0.560 0.200
Au 0.770 0.081 0.354
Cl 0.639 0.171 0.551
Cl 0.264 0.153 0.814
Cl 0.529 0.389 0.663
Cl 0.861 0.470 0.580
Cl 0.194 0.078 0.489
Cl 0.395 0.873 0.450
Cl 0.940 0.735 0.498
Cl 0.635 0.700 0.667
Cl 0.641 0.992 0.794
Cl 0.953 0.312 0.811
Cl 0.611 0.436 0.958
Cl 0.283 0.545 0.830
Cl 0.244 0.806 0.854
Cl 0.069 0.117 0.003
Cl 0.839 0.265 0.357
Cl 0.887 0.305 0.075
Cl 0.306 0.413 0.085
Cl 0.717 0.007 0.090
Cl 0.907 0.833 0.971
Cl 0.568 0.685 0.115
Cl 0.144 0.640 0.137
Cl 0.321 0.049 0.253
Cl 0.442 0.344 0.356
Cl 0.189 0.551 0.485
Cl 0.752 0.494 0.274
Cl 0.704 0.897 0.348
Cs has 7 to 10 Cl at 3.33–3.88 Å; K has 6 or 7 Cl at 2.98–3.47 Å; Tl has 6 or 7 Cl at 3.10–3.43 Å; Zn has 4 Cl at 2.21–2.41 Å; Au has 2 Cl at 2.27–2.31 Å.

The relaxation of Cs3KTlZn3Au2Cl13 on the coarser k-mesh, printed by the script:
step   energy/eV  volume/Å³  force/(eV/Å)  pressure/GPa  cycles
   1  -747.45771   1378.634        0.1582         0.086      11
   2  -747.42527   1406.389        0.1539        -0.215      13
   3  -747.47979   1373.588         0.017         0.039      15

VASP's OSZICAR for Cs3KTlZn3Au2Cl13, on the final 3×2×2 k-mesh:
       N       E                     dE             d eps       ncg     rms          rms(c)
DAV:   1    -0.747573468724E+03   -0.74757E+03   -0.10355E+01  6375   0.156E+01    0.780E+00
DAV:   2    -0.747492711932E+03    0.80757E-01   -0.11001E+00  7635   0.140E+01    0.554E+00
DAV:   3    -0.747485719262E+03    0.69927E-02   -0.21312E-01  7965   0.557E+00    0.202E+00
DAV:   4    -0.747488708941E+03   -0.29897E-02   -0.86181E-02  7560   0.224E+00    0.617E-01
DAV:   5    -0.747487010747E+03    0.16982E-02   -0.17654E-02  7575   0.121E+00    0.359E-01
DAV:   6    -0.747487142808E+03   -0.13206E-03   -0.60073E-03  7485   0.549E-01    0.177E-01
DAV:   7    -0.747487151262E+03   -0.84544E-05   -0.68918E-04  7680   0.317E-01    0.684E-02
DAV:   8    -0.747487158853E+03   -0.75905E-05   -0.12108E-04  5280   0.158E-01
   1 F= -.74748716E+03 E0= -.74748716E+03  d E =-.377669E-29

K2ZnCl4, as DFT relaxed it:
Pna21; a 8.800, b 12.396, c 7.019, α 90.0, β 90.0, γ 90.0
K 4a 0.981 0.820 0.744
K 4a 0.115 0.430 0.748
Zn 4a 0.285 0.574 0.256
Cl 4a 0.173 0.651 0.512
Cl 4a 0.685 0.095 0.250
Cl 4a 0.038 0.923 0.282
Cl 4a 0.817 0.342 0.502
K has 8 Cl at 3.07–3.59 Å; Zn has 4 Cl at 2.23–2.27 Å.

The relaxation of K2ZnCl4 on the coarser k-mesh, printed by the script:
step   energy/eV  volume/Å³  force/(eV/Å)  pressure/GPa  cycles
   1  -245.39815    805.392        0.0527        -0.585       9
   2  -245.45226    789.386        0.0474        -0.318      15
   3  -245.48627    765.722         0.036         0.052      15

VASP's OSZICAR for K2ZnCl4, on the final 4×3×2 k-mesh:
       N       E                     dE             d eps       ncg     rms          rms(c)
DAV:   1    -0.245528010934E+03   -0.24553E+03   -0.54516E+00  4845   0.122E+01    0.312E+00
DAV:   2    -0.245508050764E+03    0.19960E-01   -0.64459E-01  5940   0.131E+01    0.262E+00
DAV:   3    -0.245514128145E+03   -0.60774E-02   -0.55230E-02  6210   0.172E+00    0.165E+00
DAV:   4    -0.245516375304E+03   -0.22472E-02   -0.13707E-02  6300   0.145E+00    0.257E-01
DAV:   5    -0.245516502758E+03   -0.12745E-03   -0.38448E-03  5985   0.817E-01    0.203E-01
DAV:   6    -0.245516488106E+03    0.14652E-04   -0.33972E-04  6420   0.104E-01    0.151E-01
DAV:   7    -0.245516477481E+03    0.10625E-04   -0.22654E-04  5655   0.544E-02    0.291E-02
DAV:   8    -0.245516466287E+03    0.11194E-04   -0.25578E-05  4185   0.464E-02    0.132E-02
DAV:   9    -0.245516466930E+03   -0.64242E-06   -0.85961E-06  3045   0.199E-02
   1 F= -.24551647E+03 E0= -.24551647E+03  d E =-.105976E-11

The lowest states of the two searches for Cs4KTlZn4Au3Cl17, in the potential:
group  atoms  Å³/atom  meV/atom
P1        60    30.62       0.0
P1        60    30.92       0.1
P1        60    30.86       0.1
P1        60    30.88       0.2
P1        60    31.84       0.4
P1        60    30.97       0.8
P1        60    31.16       2.0
P1        60    31.45       2.5
P1        60    31.88       2.8
P1        60    31.80       2.9
P1        60    30.40       3.1
P1        60    31.75       3.6

The lowest of them:
P1; a 11.877, b 12.776, c 13.959, α 73.3, β 66.0, γ 76.6
Cs 0.405 0.011 0.005
Cs 0.969 0.473 0.491
Cs 0.114 0.582 0.128
Cs 0.124 0.928 0.397
Cs 0.071 0.383 0.822
Cs 0.721 0.999 0.656
Cs 0.514 0.321 0.845
Cs 0.691 0.670 0.132
K 0.644 0.641 0.712
K 0.437 0.347 0.322
Tl 0.225 0.761 0.772
Tl 0.890 0.226 0.258
Zn 0.687 0.331 0.034
Zn 0.678 0.413 0.445
Zn 0.435 0.674 0.998
Zn 0.342 0.550 0.549
Zn 0.878 0.827 0.327
Zn 0.064 0.927 0.054
Zn 0.043 0.122 0.596
Zn 0.879 0.107 0.885
Au 0.333 0.146 0.633
Au 0.942 0.679 0.774
Au 0.494 0.957 0.287
Au 0.202 0.297 0.150
Au 0.512 0.971 0.513
Au 0.516 0.759 0.465
Cl 0.830 0.975 0.394
Cl 0.885 0.844 0.153
Cl 0.030 0.943 0.665
Cl 0.056 0.987 0.885
Cl 0.670 0.444 0.598
Cl 0.740 0.441 0.869
Cl 0.224 0.446 0.538
Cl 0.252 0.815 0.993
Cl 0.859 0.188 0.017
Cl 0.944 0.181 0.481
Cl 0.399 0.592 0.167
Cl 0.518 0.534 0.397
Cl 0.305 0.746 0.521
Cl 0.399 0.580 0.902
Cl 0.640 0.247 0.452
Cl 0.706 0.397 0.159
Cl 0.953 0.232 0.721
Cl 0.058 0.721 0.324
Cl 0.727 0.710 0.435
Cl 0.091 0.023 0.149
Cl 0.248 0.154 0.510
Cl 0.711 0.055 0.891
Cl 0.902 0.720 0.620
Cl 0.417 0.148 0.753
Cl 0.188 0.345 0.298
Cl 0.426 0.842 0.232
Cl 0.986 0.631 0.927
Cl 0.477 0.864 0.682
Cl 0.218 0.264 0.994
Cl 0.558 0.078 0.340
Cl 0.851 0.468 0.304
Cl 0.514 0.254 0.099
Cl 0.332 0.516 0.718
Cl 0.595 0.771 0.908
Cs has 7 to 9 Cl at 3.27–3.94 Å; K has 7 or 9 Cl at 3.09–3.47 Å; Tl has 7 or 8 Cl at 3.12–3.69 Å; Zn has 4 Cl at 2.20–2.49 Å; Au has 2 Cl at 2.26–2.34 Å.

The lowest states of the two searches for Cs4KTlZn4Au2Cl16, in the potential:
group  atoms  Å³/atom  meV/atom
P1        28    29.73       0.0
P1        28    29.66       0.6
P1        56    29.74       2.5
P1        28    29.73       3.3
P1        56    29.79       3.7
P1        28    29.46       3.8
P1        28    29.74       4.6
P1        28    29.81       4.7
P1        28    30.45       5.1
P1        28    29.79       6.0
P1        56    29.82       6.7
P1        56    29.79       6.8

The lowest of them:
P1; a 7.183, b 10.020, c 12.403, α 111.2, β 90.6, γ 90.1
Cs 0.518 0.319 0.078
Cs 0.045 0.182 0.319
Cs 0.039 0.652 0.174
Cs 0.534 0.780 0.917
K 0.068 0.746 0.528
Tl 0.559 0.045 0.618
Zn 0.549 0.903 0.290
Zn 0.988 0.057 0.961
Zn 0.023 0.488 0.787
Zn 0.530 0.537 0.457
Au 0.600 0.387 0.694
Au 0.149 0.142 0.726
Cl 0.488 0.736 0.613
Cl 0.022 0.897 0.046
Cl 0.043 0.273 0.623
Cl 0.545 0.068 0.205
Cl 0.746 0.438 0.870
Cl 0.805 0.928 0.408
Cl 0.801 0.506 0.366
Cl 0.738 0.046 0.849
Cl 0.022 0.284 0.083
Cl 0.483 0.333 0.512
Cl 0.552 0.681 0.153
Cl 0.951 0.667 0.732
Cl 0.294 0.928 0.404
Cl 0.254 0.491 0.906
Cl 0.247 0.014 0.834
Cl 0.283 0.499 0.337
Cs has 9 or 10 Cl at 3.37–4.03 Å; K has 6 Cl at 3.03–3.32 Å; Tl has 6 Cl at 3.03–3.61 Å; Zn has 4 Cl at 2.20–2.40 Å; Au has 2 Cl at 2.27–2.30 Å.

The lowest states of the two searches for Cs5KTlZn4Au3Cl18, in the potential:
group  atoms  Å³/atom  meV/atom
P1        64    30.56       0.0
P1        32    30.73       1.1
P1        64    30.98       1.5
P1        64    31.21       1.5
P1        64    30.69       1.8
P1        64    30.57       2.5
P1        64    30.25       2.5
P1        64    31.07       2.8
P1        64    30.73       3.9
P1        32    30.69       4.1
P1        64    30.94       4.2
P1        64    30.60       4.3

The lowest of them:
P1; a 9.022, b 14.354, c 15.289, α 89.1, β 85.6, γ 82.1
Cs 0.896 0.974 0.748
Cs 0.125 0.339 0.715
Cs 0.331 0.648 0.801
Cs 0.288 0.841 0.541
Cs 0.626 0.162 0.006
Cs 0.856 0.014 0.292
Cs 0.121 0.320 0.247
Cs 0.706 0.475 0.981
Cs 0.234 0.637 0.219
Cs 0.300 0.893 0.038
K 0.224 0.360 0.990
K 0.752 0.836 0.048
Tl 0.640 0.149 0.525
Tl 0.632 0.502 0.490
Zn 0.163 0.554 0.502
Zn 0.090 0.137 0.948
Zn 0.635 0.326 0.728
Zn 0.418 0.987 0.789
Zn 0.093 0.589 0.994
Zn 0.080 0.132 0.455
Zn 0.640 0.299 0.233
Zn 0.402 0.970 0.291
Au 0.700 0.600 0.670
Au 0.832 0.721 0.792
Au 0.842 0.716 0.500
Au 0.284 0.318 0.463
Au 0.651 0.563 0.209
Au 0.692 0.730 0.319
Cl 0.255 0.182 0.540
Cl 0.822 0.209 0.698
Cl 0.490 0.328 0.854
Cl 0.048 0.516 0.871
Cl 0.946 0.275 0.921
Cl 0.247 0.124 0.816
Cl 0.260 0.879 0.794
Cl 0.330 0.587 0.591
Cl 0.963 0.013 0.971
Cl 0.647 0.705 0.898
Cl 0.058 0.745 0.987
Cl 0.016 0.741 0.686
Cl 0.541 0.993 0.657
Cl 0.633 0.739 0.597
Cl 0.979 0.473 0.545
Cl 0.751 0.463 0.749
Cl 0.578 0.968 0.898
Cl 0.495 0.347 0.612
Cl 0.242 0.152 0.056
Cl 0.845 0.219 0.162
Cl 0.540 0.211 0.335
Cl 0.307 0.458 0.389
Cl 0.900 0.249 0.426
Cl 0.206 0.100 0.318
Cl 0.243 0.867 0.265
Cl 0.997 0.509 0.110
Cl 0.982 0.008 0.513
Cl 0.488 0.678 0.393
Cl 0.074 0.690 0.426
Cl 0.884 0.782 0.235
Cl 0.550 0.991 0.167
Cl 0.344 0.551 0.004
Cl 0.564 0.686 0.121
Cl 0.730 0.432 0.290
Cl 0.531 0.957 0.410
Cl 0.469 0.357 0.137
Cs has 7 to 9 Cl at 3.29–4.06 Å; K has 7 Cl at 2.98–3.52 Å; Tl has 6 or 8 Cl at 3.08–3.57 Å; Zn has 4 Cl at 2.21–2.41 Å; Au has 2 Cl at 2.27–2.31 Å.

The lowest states of the two searches for Cs3KTlZn4Au2Cl15, in the potential:
group  atoms  Å³/atom  meV/atom
P1        52    30.50       0.0
P1        52    30.81       0.3
P1        52    30.71       1.0
P1        52    30.92       1.6
P1        52    30.57       1.6
P1        52    30.65       1.6
P1        52    30.10       3.2
P1        52    30.10       3.4
P1        26    29.42       3.9
P1        52    30.14       4.1
P1        26    29.67       4.5
P1        52    30.36       4.5

The lowest of them:
P1; a 7.426, b 9.437, c 22.669, α 91.2, β 92.4, γ 91.5
Cs 0.933 0.028 0.068
Cs 0.058 0.583 0.429
Cs 0.609 0.961 0.296
Cs 0.410 0.988 0.680
Cs 0.340 0.502 0.763
Cs 0.949 0.503 0.939
K 0.392 0.937 0.914
K 0.601 0.541 0.574
Tl 0.505 0.469 0.205
Tl 0.081 0.072 0.536
Zn 0.452 0.328 0.971
Zn 0.493 0.687 0.039
Zn 0.553 0.241 0.459
Zn 0.671 0.859 0.472
Zn 0.030 0.664 0.252
Zn 0.899 0.240 0.703
Zn 0.867 0.813 0.773
Zn 0.010 0.290 0.204
Au 0.057 0.677 0.634
Au 0.318 0.302 0.332
Au 0.301 0.846 0.170
Au 0.641 0.226 0.814
Cl 0.441 0.011 0.444
Cl 0.430 0.512 0.910
Cl 0.703 0.784 0.984
Cl 0.687 0.189 0.958
Cl 0.259 0.737 0.566
Cl 0.320 0.342 0.501
Cl 0.195 0.202 0.976
Cl 0.214 0.761 0.020
Cl 0.815 0.299 0.507
Cl 0.584 0.639 0.445
Cl 0.138 0.295 0.652
Cl 0.292 0.658 0.303
Cl 0.734 0.197 0.184
Cl 0.584 0.812 0.800
Cl 0.778 0.632 0.299
Cl 0.631 0.296 0.663
Cl 0.091 0.762 0.835
Cl 0.259 0.198 0.171
Cl 0.727 0.882 0.570
Cl 0.527 0.455 0.062
Cl 0.928 0.990 0.708
Cl 0.020 0.518 0.169
Cl 0.931 0.309 0.803
Cl 0.577 0.792 0.136
Cl 0.019 0.295 0.308
Cl 0.854 0.617 0.702
Cl 0.028 0.889 0.209
Cl 0.348 0.155 0.814
Cl 0.910 0.938 0.421
Cl 0.613 0.304 0.362
Cs has 8 or 9 Cl at 3.33–3.99 Å; K has 7 Cl at 3.08–3.45 Å; Tl has 7 Cl at 3.02–3.70 Å; Zn has 4 Cl at 2.21–2.45 Å; Au has 2 Cl at 2.26–2.30 Å.

The lowest states of the two searches for Cs3KTlZn3Au2Cl13, in the potential:
group  atoms  Å³/atom  meV/atom
P1        46    29.97       0.0
P1        46    30.05       1.1
P1        46    30.13       1.9
P1        46    30.32       2.6
P1        46    30.74       2.7
P1        46    30.68       3.4
P1        46    29.93       3.5
P1        46    30.70       3.8
P1        46    31.18       4.5
P1        46    30.80       4.6
P1        46    31.06       5.3
P1        46    31.19       5.5

The lowest of them:
P1; a 9.178, b 12.998, c 13.095, α 95.5, β 110.1, γ 106.0
Cs 0.130 0.314 0.618
Cs 0.848 0.951 0.629
Cs 0.901 0.586 0.850
Cs 0.975 0.840 0.250
Cs 0.518 0.224 0.116
Cs 0.475 0.623 0.359
K 0.320 0.800 0.642
K 0.605 0.222 0.806
Tl 0.402 0.860 0.117
Tl 0.072 0.189 0.254
Zn 0.047 0.288 0.983
Zn 0.815 0.974 0.958
Zn 0.459 0.522 0.001
Zn 0.601 0.341 0.526
Zn 0.385 0.044 0.433
Zn 0.943 0.563 0.457
Au 0.471 0.622 0.756
Au 0.253 0.979 0.836
Au 0.949 0.560 0.200
Au 0.769 0.078 0.355
Cl 0.635 0.171 0.550
Cl 0.262 0.151 0.811
Cl 0.529 0.389 0.665
Cl 0.864 0.468 0.581
Cl 0.188 0.081 0.482
Cl 0.391 0.874 0.451
Cl 0.939 0.735 0.498
Cl 0.634 0.700 0.667
Cl 0.645 0.993 0.794
Cl 0.953 0.316 0.811
Cl 0.613 0.435 0.959
Cl 0.287 0.546 0.833
Cl 0.239 0.805 0.852
Cl 0.072 0.118 0.002
Cl 0.842 0.260 0.359
Cl 0.883 0.301 0.073
Cl 0.306 0.412 0.086
Cl 0.722 0.009 0.092
Cl 0.907 0.833 0.973
Cl 0.570 0.683 0.120
Cl 0.142 0.641 0.135
Cl 0.320 0.047 0.251
Cl 0.445 0.347 0.357
Cl 0.192 0.553 0.487
Cl 0.759 0.492 0.275
Cl 0.698 0.894 0.347
Cs has 7 to 10 Cl at 3.33–3.92 Å; K has 6 or 7 Cl at 2.97–3.46 Å; Tl has 6 or 7 Cl at 3.09–3.38 Å; Zn has 4 Cl at 2.21–2.41 Å; Au has 2 Cl at 2.26–2.30 Å.

The lowest states of the two searches for Cs3KTlZn4Au3Cl16, in the potential:
group  atoms  Å³/atom  meV/atom
P1        56    28.52       0.0
P1        56    28.55       0.5
P1        28    28.45       0.5
P1        28    28.60       1.2
P1        56    28.57       1.3
P1        56    28.41       1.7
P1        56    29.69      11.8
P1        56    29.64      11.8
P1        56    29.56      11.8
P1        28    30.10      12.1
P1        56    29.59      12.4
P1        28    29.78      12.5

The lowest of them:
P1; a 7.233, b 12.495, c 17.962, α 79.9, β 88.2, γ 88.4
Cs 0.003 0.183 0.511
Cs 0.523 0.970 0.628
Cs 0.493 0.105 0.320
Cs 0.004 0.677 0.008
Cs 0.018 0.509 0.313
Cs 0.529 0.457 0.121
K 0.967 0.014 0.811
K 0.488 0.608 0.826
Tl 0.958 0.897 0.144
Tl 0.959 0.405 0.651
Zn 0.004 0.896 0.404
Zn 0.516 0.248 0.734
Zn 0.519 0.373 0.441
Zn 0.067 0.771 0.702
Zn 0.018 0.408 0.890
Zn 0.508 0.743 0.220
Zn 0.534 0.864 0.935
Zn 0.036 0.252 0.186
Au 0.881 0.688 0.549
Au 0.409 0.781 0.417
Au 0.297 0.590 0.563
Au 0.886 0.187 0.015
Au 0.425 0.273 0.921
Au 0.279 0.074 0.046
Cl 0.520 0.656 0.348
Cl 0.764 0.176 0.678
Cl 0.563 0.920 0.203
Cl 0.100 0.952 0.287
Cl 0.270 0.912 0.476
Cl 0.770 0.973 0.458
Cl 0.245 0.200 0.694
Cl 0.946 0.711 0.422
Cl 0.020 0.226 0.312
Cl 0.339 0.704 0.648
Cl 0.029 0.945 0.648
Cl 0.602 0.869 0.810
Cl 0.772 0.435 0.484
Cl 0.255 0.464 0.487
Cl 0.815 0.677 0.675
Cl 0.474 0.197 0.490
Cl 0.543 0.144 0.857
Cl 0.764 0.665 0.174
Cl 0.593 0.421 0.733
Cl 0.131 0.489 0.780
Cl 0.275 0.411 0.969
Cl 0.771 0.476 0.942
Cl 0.249 0.688 0.175
Cl 0.981 0.223 0.890
Cl 0.123 0.765 0.824
Cl 0.309 0.183 0.136
Cl 0.022 0.428 0.138
Cl 0.495 0.390 0.314
Cl 0.774 0.935 0.983
Cl 0.253 0.953 0.964
Cl 0.796 0.164 0.140
Cl 0.483 0.689 0.984
Cs has 9 or 10 Cl at 3.36–4.10 Å; K has 9 Cl at 3.16–3.57 Å; Tl has 6 or 7 Cl at 2.99–3.61 Å; Zn has 4 Cl at 2.20–2.39 Å; Au has 2 Cl at 2.27–2.31 Å.
